# Thermal expansion and heat capacity: RbVPo3, polymorph S2

The nominal charges in RbVPo3 are Rb +1, V +5 and Po -2.

The potential here is PET-MAD (pet-mad-s v1.6.0), an open one that learned r²SCAN and covers these elements. It has no spin–orbit coupling, and no bar covers that. Po is given a mass of 208.98, and the heat and damage of radioactive decay are left out.

## Polymorph S2

The structure (P1, 20 atoms) was taken from DFT and relaxed again in PET-MAD, since phonons need a structure at rest in the forces that are used. Its volume went from 37.354 to 39.315 Å³ per atom, a change of 5.3%, and the furthest that an atom moved within the cell was 0.455 Å. The conventional cell is then a = 8.227, b = 9.995 and c = 11.738 Å, with α = 95.9°, β = 110.6° and γ = 114.5°.

The force constants come from moving each of the 20 atoms of the primitive cell by ±0.02 Å along three axes, in a supercell of 160 atoms whose shortest repeat is 18.2 Å. On a mesh of 12×10×8 wave vectors, which avoids Γ, the frequencies reach 7.72 THz and average 2.64 THz. The lowest is 0.04 THz, so none is imaginary.

The harmonic modes give the following.

| T (K) | Heat capacity at a fixed cell (J/(K mol of atoms)) | Vibrational entropy (J/(K mol of atoms)) |
| --- | --- | --- |
| 50 | 15.99 | 14.09 |
| 100 | 21.19 | 27.12 |
| 150 | 23.01 | 36.11 |
| 200 | 23.78 | 42.85 |
| 250 | 24.18 | 48.20 |
| 300 | 24.40 | 52.63 |
| 350 | 24.54 | 56.41 |
| 400 | 24.63 | 59.69 |
| 450 | 24.69 | 62.59 |
| 500 | 24.74 | 65.20 |
| 600 | 24.80 | 69.72 |
| 700 | 24.84 | 73.54 |
| 800 | 24.86 | 76.86 |
| 900 | 24.88 | 79.79 |
| 1000 | 24.89 | 82.41 |

As a test, six supercells were drawn from the harmonic phonons' own distribution of displacements, with zero-point motion. This is the rms force that the harmonic constants miss in them, as a share of the whole, at the first of 100, 300 and 600 K where it passes 40%. A large share need not shift an element's mean frequency much.

| T (K) | All atoms of S2 | V | Rb | Po |
| --- | --- | --- | --- | --- |
| 600 | 45% | 43% | 60% | 43% |

Polymorph S2's thermal expansion couldn't be calculated. To first order, warming to 300 K would strain it by 0.7% in the mean and 3.7% along one direction, and that theory is used only up to 1.7% and 3%. On the 12×10×8 mesh that gives the expansion, which can miss softer modes between its points, its lowest interpolated branch reaches 0.04 THz, and so soft a branch can make the strains from warming far too large. For these phonons DFT's structure of S2 was relaxed afresh in PET-MAD, which changed it by 5.3% in volume and up to 0.46 Å in an atom's place. The phonons are those of the result, which can differ from the search's structure too. In S2 45% of the rms force at 600 K isn't harmonic, so its values at that temperature and above are rough. No separate long-range electric term is added to the phonons, so the splitting of longitudinal from transverse optical modes is missing at Γ and rough near it. Values above room temperature assume that the phase survives.
